# A search for the voltage window for S24: TiMn2Se4O2

Its self-consistent runs, the preliminary ones and those for corrections included. Energies and band edges depend on the cutoff and k-points, and different programs and functionals share no zero
| Program | Functional | Cutoff (eV) | Cell | Å³/atom | k-points | Energy (eV) | Pressure (GPa) | Largest force (eV/Å) |
| --- | --- | --- | --- | --- | --- | --- | --- | --- |
| VASP | r2scan+rvv10 (spin) | 500 | Mn1Se2 | 23.133 | 12 | −46.33498 |  | 0.1024 |
| VASP | r2scan+rvv10 (spin) | 600 | Mn1Se2 | 21.075 | 24 | −46.42053 | 0.019 | 0.0090 |
| VASP | r2scan+rvv10 (spin) | 600 | Mn1Se2 | 21.016 | 24 | −46.42048 | 0.023 | 0.0014 |
| VASP | r2scan+rvv10 (spin) | 500 | Mn2Se4 | 21.016 | 86 | −92.72496 |  | 0.0471 |
| VASP | r2scan+rvv10 (spin) | 500 | Mn1Se2 | 21.016 | 69 | −46.42782 |  | 0.0381 |
| VASP | r2scan+rvv10 (spin) | 500 | Mn1Se2 | 21.016 | 56 | −46.43065 |  | 0.0241 |
| VASP | r2scan+rvv10 (spin) | 500 | Mn2Se4 | 21.016 | 27 | −92.81032 |  | 0.0787 |
| VASP | r2scan+rvv10 (spin) | 500 | Mn1Se2 | 21.016 | 54 | −46.43150 |  | 0.0243 |
| VASP | r2scan+rvv10 (spin) | 500 | Mn2Se4 | 21.016 | 92 | −92.70565 |  | 0.0326 |
| VASP | r2scan+rvv10 (spin) | 600 | Mn1Se2 | 21.016 | 238 | −46.43953 | 0.048 | 0.0214 |
| VASP | r2scan+rvv10 (spin) | 500 | Mn1Se2 | 23.133 | 44 | −46.38756 |  | 0.0525 |
| VASP | r2scan+rvv10 (spin) | 500 | Mn2Se4 | 23.133 | 78 | −92.66646 |  | 0.1412 |
| VASP | r2scan+rvv10 (spin) | 500 | Mn1Se2 | 23.133 | 58 | −46.38562 |  | 0.0495 |
| VASP | r2scan+rvv10 (spin) | 500 | Ti4O8 | 10.222 | 16 | −146.40333 |  | 0.0331 |
| VASP | r2scan+rvv10 | 600 | Ti4O8 | 10.145 | 12 | −146.45188 | 0.024 | 0.0082 |
| VASP | r2scan+rvv10 | 600 | Ti4O8 | 10.145 | 39 | −146.45347 | 0.033 | 0.0082 |
| VASP | r2scan+rvv10 (spin) | 500 | Ti2O4 | 10.403 | 15 | −73.14892 |  | 0.0108 |
| VASP | r2scan+rvv10 | 600 | Ti2O4 | 10.331 | 12 | −73.17050 | 0.100 | 0.0048 |
| VASP | r2scan+rvv10 | 600 | Ti2O4 | 10.331 | 42 | −73.17343 | 0.074 | 0.0068 |
| VASP | r2scan+rvv10 (spin) | 500 | Li2Se1 | 17.959 | 10 | −26.54861 |  | 0.0000 |
| VASP | r2scan+rvv10 | 600 | Li2Se1 | 17.710 | 8 | −26.54874 | −0.004 | 0.0000 |
| VASP | r2scan+rvv10 | 600 | Li2Se1 | 17.710 | 20 | −26.55889 | −0.231 | 0.0000 |
| VASP | r2scan+rvv10 (spin) | 500 | Li1Mn2Se3 | 19.087 | 15 | −84.61452 |  | 0.0535 |
| VASP | r2scan+rvv10 (spin) | 600 | Li1Mn2Se3 | 18.930 | 19 | −84.67413 | −0.018 | 0.0047 |
| VASP | r2scan+rvv10 (spin) | 500 | Li1Mn2Se3 | 18.930 | 42 | −84.47475 |  | 0.0374 |
| VASP | r2scan+rvv10 (spin) | 500 | Li1Mn2Se3 | 18.930 | 42 | −84.65369 |  | 0.0488 |
| VASP | r2scan+rvv10 (spin) | 500 | Li2Mn4Se6 | 18.930 | 39 | −168.64500 |  | 0.1587 |
| VASP | r2scan+rvv10 (spin) | 500 | Li1Mn2Se3 | 18.930 | 51 | −84.65439 |  | 0.0550 |
| VASP | r2scan+rvv10 (spin) | 500 | Li2Mn4Se6 | 18.930 | 30 | −168.87264 |  | 0.0916 |
| VASP | r2scan+rvv10 (spin) | 500 | Li2Mn4Se6 | 18.930 | 30 | −169.30313 |  | 0.1149 |
| VASP | r2scan+rvv10 (spin) | 500 | Li2Mn4Se6 | 18.930 | 46 | −169.04973 |  | 0.2685 |
| VASP | r2scan+rvv10 (spin) | 500 | Li1Mn2Se3 | 18.930 | 59 | −84.66010 |  | 0.0305 |
| VASP | r2scan+rvv10 (spin) | 500 | Li2Mn4Se6 | 18.930 | 39 | −169.28450 |  | 0.1092 |
| VASP | r2scan+rvv10 (spin) | 500 | Li1Mn2Se3 | 18.930 | 48 | −84.65952 |  | 0.0238 |
| VASP | r2scan+rvv10 (spin) | 500 | Li2Mn4Se6 | 18.930 | 46 | −168.64646 |  | 0.1249 |
| VASP | r2scan+rvv10 (spin) | 600 | Li1Mn2Se3 | 18.930 | 77 | −84.67990 | 0.022 | 0.0458 |
| VASP | r2scan+rvv10 (spin) | 500 | Mn2Se2 | 20.629 | 10 | −63.75210 |  | 0.0000 |
| VASP | r2scan+rvv10 (spin) | 600 | Mn2Se2 | 20.447 | 10 | −63.77496 | 0.106 | 0.0000 |
| VASP | r2scan+rvv10 (spin) | 600 | Mn2Se2 | 20.380 | 21 | −63.79123 | 0.049 | 0.0000 |
| VASP | r2scan+rvv10 (spin) | 500 | Mn2Se2 | 20.380 | 30 | −64.11604 |  | 0.0000 |
| VASP | r2scan+rvv10 (spin) | 500 | Mn2Se2 | 20.380 | 30 | −63.77420 |  | 0.0000 |
| VASP | r2scan+rvv10 (spin) | 500 | Mn4Se4 | 20.380 | 55 | −127.95697 |  | 0.1312 |
| VASP | r2scan+rvv10 (spin) | 500 | Mn2Se2 | 20.380 | 50 | −63.77417 |  | 0.0000 |
| VASP | r2scan+rvv10 (spin) | 500 | Mn4Se4 | 20.380 | 39 | −127.89811 |  | 0.0191 |
| VASP | r2scan+rvv10 (spin) | 500 | Mn4Se4 | 20.380 | 39 | −128.01638 |  | 0.0714 |
| VASP | r2scan+rvv10 (spin) | 600 | Mn2Se2 | 19.524 | 8 | −64.12180 | 0.080 | 0.0000 |
| VASP | r2scan+rvv10 (spin) | 600 | Mn2Se2 | 19.524 | 30 | −64.17398 | −0.033 | 0.0000 |
| VASP | r2scan+rvv10 (spin) | 500 | Li4Ti8O18 | 9.994 | 7 | −335.18282 |  | 0.0898 |
| VASP | r2scan+rvv10 | 600 | Li4Ti8O18 | 9.942 | 7 | −335.28623 | −0.009 | 0.0213 |
| VASP | r2scan+rvv10 | 600 | Li4Ti8O18 | 9.942 | 14 | −335.28624 | −0.001 | 0.0230 |
| VASP | r2scan+rvv10 (spin) | 500 | Li4Ti2Se6 | 18.960 | 10 | −147.41368 |  | 0.0673 |
| VASP | r2scan+rvv10 | 600 | Li4Ti2Se6 | 18.864 | 10 | −147.46516 | 0.017 | 0.0073 |
| VASP | r2scan+rvv10 | 600 | Li4Ti2Se6 | 18.864 | 44 | −147.48823 | 0.011 | 0.0040 |
| VASP | r2scan+rvv10 | 600 | Li4Ti2Se6 | 18.864 | 33 | −147.48698 | 0.023 | 0.0048 |
| VASP | r2scan+rvv10 (spin) | 500 | Mn3Se6Li1 | 21.257 | 5 | −145.04677 |  | 0.1507 |
| VASP | r2scan+rvv10 (spin) | 600 | Mn3Se6Li1 | 19.746 | 7 | −145.26696 | 0.031 | 0.0063 |
| VASP | r2scan+rvv10 (spin) | 600 | Mn3Se6Li1 | 19.781 | 7 | −145.26668 | 0.006 | 0.0092 |
| VASP | r2scan+rvv10 (spin) | 500 | Mn3Se6Li1 | 19.781 | 24 | −145.14605 |  | 0.2544 |
| VASP | r2scan+rvv10 (spin) | 500 | Mn3Se6Li1 | 19.781 | 24 | −145.29276 |  | 0.0279 |
| VASP | r2scan+rvv10 (spin) | 500 | Mn6Se12Li2 | 19.781 | 31 | −290.00751 |  | 0.1274 |
| VASP | r2scan+rvv10 (spin) | 500 | Mn3Se6Li1 | 19.781 | 28 | −145.28523 |  | 0.0381 |
| VASP | r2scan+rvv10 (spin) | 500 | Mn3Se6Li1 | 19.781 | 24 | −145.12541 |  | 0.1583 |
| VASP | r2scan+rvv10 (spin) | 600 | Mn3Se6Li1 | 19.781 | 38 | −145.31706 | −0.010 | 0.0234 |
| VASP | r2scan+rvv10 (spin) | 500 | Mn3Se6Li1 | 21.257 | 19 | −145.14515 |  | 0.0871 |
| VASP | r2scan+rvv10 (spin) | 500 | Mn3Se6Li1 | 21.257 | 19 | −145.11674 |  | 0.0601 |
| VASP | r2scan+rvv10 (spin) | 500 | Mn6Se12Li2 | 21.257 | 31 | −290.04857 |  | 0.1716 |
| VASP | r2scan+rvv10 (spin) | 500 | Mn3Se6Li1 | 21.257 | 28 | −145.16094 |  | 0.1018 |
| VASP | r2scan+rvv10 (spin) | 500 | Ti2O4 | 11.356 | 12 | −73.16030 |  | 0.0010 |
| VASP | r2scan+rvv10 | 600 | Ti2O4 | 11.318 | 12 | −73.18080 | −0.010 | 0.0011 |
| VASP | r2scan+rvv10 | 600 | Ti2O4 | 11.318 | 38 | −73.18199 | 0.008 | 0.0019 |
| VASP | r2scan+rvv10 (spin) | 500 | Mn1Se2Li1 | 18.967 | 12 | −52.55452 |  | 0.0861 |
| VASP | r2scan+rvv10 (spin) | 600 | Mn1Se2Li1 | 18.668 | 24 | −52.53960 | −0.037 | 0.0063 |
| VASP | r2scan+rvv10 (spin) | 500 | Mn2Se4Li2 | 18.668 | 86 | −104.99628 |  | 0.1265 |
| VASP | r2scan+rvv10 (spin) | 500 | Mn1Se2Li1 | 18.668 | 69 | −52.52379 |  | 0.0134 |
| VASP | r2scan+rvv10 (spin) | 500 | Mn1Se2Li1 | 18.668 | 44 | −52.52044 |  | 0.0082 |
| VASP | r2scan+rvv10 (spin) | 500 | Mn2Se4Li2 | 18.668 | 27 | −104.92549 |  | 0.0917 |
| VASP | r2scan+rvv10 (spin) | 500 | Mn1Se2Li1 | 18.668 | 54 | −52.51671 |  | 0.0117 |
| VASP | r2scan+rvv10 (spin) | 500 | Mn2Se4Li2 | 18.668 | 78 | −104.96443 |  | 0.2312 |
| VASP | r2scan+rvv10 (spin) | 500 | Mn1Se2Li1 | 18.668 | 58 | −52.51782 |  | 0.0056 |
| VASP | r2scan+rvv10 (spin) | 600 | Mn2Se4Li2 | 18.695 | 20 | −105.08085 | −0.124 | 0.0122 |
| VASP | r2scan+rvv10 (spin) | 600 | Mn1Se2Li1 | 18.668 | 184 | −52.53333 | 0.047 | 0.0068 |
| VASP | r2scan+rvv10 (spin) | 600 | Mn2Se4Li2 | 18.695 | 256 | −105.06502 | −0.102 | 0.0270 |
| VASP | r2scan+rvv10 (spin) | 500 | Mn4Se6 | 21.453 | 10 | −156.95979 |  | 0.1268 |
| VASP | r2scan+rvv10 (spin) | 600 | Mn4Se6 | 21.153 | 14 | −157.01553 | −0.002 | 0.0093 |
| VASP | r2scan+rvv10 (spin) | 500 | Mn4Se6 | 21.153 | 39 | −156.44075 |  | 0.1933 |
| VASP | r2scan+rvv10 (spin) | 500 | Mn4Se6 | 21.153 | 39 | −156.96154 |  | 0.0684 |
| VASP | r2scan+rvv10 (spin) | 500 | Mn4Se6 | 21.153 | 39 | −156.41280 |  | 0.2456 |
| VASP | r2scan+rvv10 (spin) | 500 | Mn4Se6 | 21.153 | 39 | −156.69091 |  | 0.1649 |
| VASP | r2scan+rvv10 (spin) | 500 | Mn8Se12 | 21.153 | 24 | −312.86467 |  | 0.2722 |
| VASP | r2scan+rvv10 (spin) | 500 | Mn4Se6 | 21.153 | 39 | −156.96270 |  | 0.0984 |
| VASP | r2scan+rvv10 (spin) | 500 | Mn8Se12 | 21.153 | 24 | −312.64844 |  | 0.2235 |
| VASP | r2scan+rvv10 (spin) | 500 | Mn8Se12 | 21.153 | 38 | −313.30555 |  | 0.3150 |
| VASP | r2scan+rvv10 (spin) | 500 | Mn4Se6 | 21.153 | 47 | −156.95217 |  | 0.0963 |
| VASP | r2scan+rvv10 (spin) | 600 | Mn4Se6 | 21.153 | 77 | −157.00105 | 0.082 | 0.0869 |
| VASP | r2scan+rvv10 (spin) | 500 | Li8Ti4O12 | 8.802 | 12 | −231.40800 |  | 0.0521 |
| VASP | r2scan+rvv10 | 600 | Li8Ti4O12 | 8.689 | 8 | −231.49419 | 0.055 | 0.0266 |
| VASP | r2scan+rvv10 | 600 | Li8Ti4O12 | 8.689 | 34 | −231.49456 | 0.052 | 0.0263 |
| VASP | r2scan+rvv10 (spin) | 500 | Ti1Mn2Se6 | 24.398 | 9 | −139.65419 |  | 0.0839 |
| VASP | r2scan+rvv10 (spin) | 600 | Ti1Mn2Se6 | 22.093 | 13 | −139.76999 | −0.045 | 0.0081 |
| VASP | r2scan+rvv10 (spin) | 600 | Ti1Mn2Se6 | 22.052 | 13 | −139.76999 | −0.015 | 0.0040 |
| VASP | r2scan+rvv10 (spin) | 500 | Ti1Mn2Se6 | 22.052 | 40 | −139.75431 |  | 0.0493 |
| VASP | r2scan+rvv10 (spin) | 500 | Ti1Mn2Se6 | 22.052 | 40 | −139.80642 |  | 0.0411 |
| VASP | r2scan+rvv10 (spin) | 500 | Ti2Mn4Se12 | 22.052 | 38 | −279.50838 |  | 0.0844 |
| VASP | r2scan+rvv10 (spin) | 500 | Ti1Mn2Se6 | 22.052 | 43 | −139.81365 |  | 0.0656 |
| VASP | r2scan+rvv10 (spin) | 500 | Ti2Mn4Se12 | 22.052 | 25 | −279.65223 |  | 0.1093 |
| VASP | r2scan+rvv10 (spin) | 500 | Ti1Mn2Se6 | 22.052 | 43 | −139.81376 |  | 0.0644 |
| VASP | r2scan+rvv10 (spin) | 500 | Ti2Mn4Se12 | 22.052 | 24 | −279.65078 |  | 0.1113 |
| VASP | r2scan+rvv10 (spin) | 500 | Ti1Mn2Se6 | 22.052 | 48 | −139.81386 |  | 0.0686 |
| VASP | r2scan+rvv10 (spin) | 600 | Ti2Mn4Se12 | 22.052 | 40 | −279.72382 | −0.323 | 0.1166 |
| VASP | r2scan+rvv10 (spin) | 500 | Ti1Mn2Se6 | 24.398 | 35 | −139.67255 |  | 0.0765 |
| VASP | r2scan+rvv10 (spin) | 500 | Ti1Mn2Se6 | 24.398 | 35 | −139.62212 |  | 0.0778 |
| VASP | r2scan+rvv10 (spin) | 500 | Ti2Mn4Se12 | 24.398 | 32 | −279.24640 |  | 0.1163 |
| VASP | r2scan+rvv10 (spin) | 500 | Ti1Mn2Se6 | 24.398 | 40 | −139.67918 |  | 0.0620 |
